# A molecule's splitting by DFT for F1-1: LuTiFeIrPt

Its self-consistent runs, the preliminary ones and those for corrections included. Energies and band edges depend on the cutoff and k-points, and different programs and functionals share no zero. A gap that is reported also takes in k-points off these meshes
| Program | Functional | Cutoff (eV) | Cell | Å³/atom | k-points | Energy (eV) | Band edges on its mesh (eV) | Pressure (GPa) | Largest force (eV/Å) |
| --- | --- | --- | --- | --- | --- | --- | --- | --- | --- |
| Our DFT code | r2scan (spin) | 500 | Lu2Ti2Fe2Ir2Pt2 | 16.299 | 16 | −92446.97350 |  | 2.534 | 0.3529 |
| Our DFT code | r2scan (spin) | 500 | Lu2Ti2Fe2Ir2Pt2 | 16.444 | 67 | −92447.09963 |  | −0.016 | 0.0009 |
| Our DFT code | r2scan (spin) | 500 | Lu2Ti2Fe2Ir2Pt2 | 16.444 | 128 | −92447.10463 |  | −0.022 | 0.0081 |
| Our DFT code | r2scan (spin) | 500 | Lu2Pt2Ir2Ti2Fe2 | 34.449 | 35 | −92445.06934 |  | −0.696 | 0.0106 |
| Our DFT code | r2scan | 500 | O1H2 | 650.000 | 1 | −600.36901 | −7.5538 −0.3217 | 0.000 | 0.0192 |
| Our DFT code | r2scan (spin) | 500 | Lu4Pt4Ir4Ti4Fe4O1H2 | 29.955 | 13 | −185491.21363 |  | −0.392 | 0.6174 |
| Our DFT code | r2scan (spin) | 500 | Lu4Pt4Ir4Ti4Fe4 | 34.449 | 9 | −184890.14290 |  | −0.656 | 0.0557 |
| Our DFT code | r2scan (spin) | 500 | Lu4Pt4Ir4Ti4Fe4O1H2 | 29.955 | 13 | −185491.29653 |  | −0.547 | 0.1771 |
| Our DFT code | r2scan (spin) | 500 | Lu4Pt4Ir4Ti4Fe4O1H2 | 29.955 | 13 | −185491.30326 |  | −0.609 | 0.1349 |
| Our DFT code | r2scan (spin) | 500 | Lu4Pt4Ir4Ti4Fe4O1H2 | 29.955 | 13 | −185491.30339 |  | −0.664 | 0.0873 |
| Our DFT code | r2scan (spin) | 500 | Lu4Pt4Ir4Ti4Fe4O1H2 | 29.955 | 13 | −185491.32265 |  | −0.873 | 0.4679 |
| Our DFT code | r2scan (spin) | 500 | Lu4Pt4Ir4Ti4Fe4O1H2 | 29.955 | 13 | −185490.57735 |  | −0.699 | 0.2282 |
| Our DFT code | r2scan (spin) | 500 | Lu4Pt4Ir4Ti4Fe4O1H2 | 29.955 | 13 | −185490.61643 |  | −0.692 | 0.1793 |
| Our DFT code | r2scan (spin) | 500 | Lu4Pt4Ir4Ti4Fe4O1H2 | 29.955 | 13 | −185490.69438 |  | −0.708 | 0.3488 |
| Our DFT code | r2scan (spin) | 500 | Lu4Pt4Ir4Ti4Fe4O1H2 | 29.955 | 13 | −185490.82863 |  | −0.720 | 0.6043 |
| Our DFT code | r2scan (spin) | 500 | Lu4Pt4Ir4Ti4Fe4O1H2 | 29.955 | 13 | −185491.09499 |  | −0.694 | 0.8360 |
| Our DFT code | r2scan (spin) | 500 | Lu4Pt4Ir4Ti4Fe4O1H2 | 29.955 | 13 | −185491.23560 |  | −0.581 | 0.5382 |
| Our DFT code | r2scan (spin) | 500 | Lu4Pt4Ir4Ti4Fe4O1H2 | 29.955 | 13 | −185491.30235 |  | −0.559 | 0.4525 |
| Our DFT code | r2scan (spin) | 500 | Lu4Pt4Ir4Ti4Fe4O1H2 | 29.955 | 13 | −185491.30916 |  | −0.529 | 0.4435 |
| Our DFT code | r2scan (spin) | 500 | Lu4Pt4Ir4Ti4Fe4O1H2 | 29.955 | 13 | −185491.29722 |  | −0.523 | 0.4694 |
| Our DFT code | r2scan (spin) | 500 | Lu4Pt4Ir4Ti4Fe4O1H2 | 29.955 | 13 | −185491.34232 |  | −0.559 | 0.5396 |
| Our DFT code | r2scan (spin) | 500 | Lu4Pt4Ir4Ti4Fe4O1H2 | 29.955 | 13 | −185491.34190 |  | −0.536 | 0.5726 |
| Our DFT code | r2scan (spin) | 500 | Lu4Pt4Ir4Ti4Fe4O1H2 | 29.955 | 13 | −185491.28854 |  | −0.500 | 0.5349 |
| Our DFT code | r2scan (spin) | 500 | Lu4Pt4Ir4Ti4Fe4O1H2 | 29.955 | 13 | −185491.25182 |  | −0.500 | 0.5067 |
| Our DFT code | r2scan (spin) | 500 | Lu4Pt4Ir4Ti4Fe4O1H2 | 29.955 | 13 | −185491.24351 |  | −0.485 | 0.4426 |
| Our DFT code | r2scan (spin) | 500 | Lu4Pt4Ir4Ti4Fe4O1H2 | 29.955 | 13 | −185491.37978 |  | −0.504 | 0.5769 |
| Our DFT code | r2scan (spin) | 500 | Lu4Pt4Ir4Ti4Fe4O1H2 | 29.955 | 13 | −185491.32622 |  | −0.536 | 0.4321 |
| Our DFT code | r2scan (spin) | 500 | Lu4Pt4Ir4Ti4Fe4O1H2 | 29.955 | 13 | −185491.42759 |  | −0.623 | 0.0524 |
| Our DFT code | r2scan (spin) | 500 | Lu4Pt4Ir4Ti4Fe4O1H2 | 29.955 | 13 | −185491.36737 |  | −0.610 | 0.0540 |
| Our DFT code | r2scan (spin) | 500 | Lu4Pt4Ir4Ti4Fe4O1H2 | 29.955 | 9 | −185492.80169 |  | −0.831 | 0.1836 |
| Our DFT code | r2scan (spin) | 500 | Lu4Pt4Ir4Ti4Fe4O1H2 | 29.955 | 34 | −185491.28700 |  | −0.672 | 0.0915 |
| Our DFT code | r2scan (spin) | 500 | Lu4Pt4Ir4Ti4Fe4 | 34.449 | 21 | −184890.13528 |  | −0.670 | 0.0216 |
| Our DFT code | r2scan (spin) | 500 | Lu4Pt4Ir4Ti4Fe4O1H2 | 29.955 | 34 | −185491.41917 |  | −0.636 | 0.0721 |
| Our DFT code | r2scan (spin) | 500 | Lu4Pt4Ir4Ti4Fe4O1H2 | 29.955 | 21 | −185492.78345 |  | −0.828 | 0.1853 |
